# Phonons of PdO in DFT: K2CrPdO5

Calculated with VASP (r²SCAN+rVV10) and phonopy.

## The displacements

| Run | Atom | Displacement (Å) | Energy above the undisplaced cell (meV) | Restoring force over displacement (eV/Å²) | Electronic steps |
| --- | --- | --- | --- | --- | --- |
| 1 | O 1 | 0.0120 0.0120 0.0106 | 3.34 | 16.195 | 14 |
| 2 | Pd 33 | 0.0120 0.0120 0.0106 | 4.20 | 20.511 | 14 |
| 3 | O 1 | −0.0120 −0.0120 −0.0106 | 3.31 | 16.156 | 15 |
| 4 | Pd 33 | −0.0120 −0.0120 −0.0106 | 4.19 | 20.512 | 14 |

## The run that the report quotes

```
DAV:   8    -0.898422279389E+03    0.60692E-03   -0.33366E-03 35208   0.493E-01    0.206E-01
DAV:   9    -0.898422355188E+03   -0.75799E-04   -0.10252E-03 35872   0.189E-01    0.102E-01
DAV:  10    -0.898422339210E+03    0.15978E-04   -0.22499E-04 33968   0.114E-01    0.467E-02
DAV:  11    -0.898422347341E+03   -0.81317E-05   -0.46961E-05 34592   0.385E-02    0.253E-02
DAV:  12    -0.898422356794E+03   -0.94524E-05   -0.12785E-05 22360   0.343E-02    0.120E-02
DAV:  13    -0.898422359372E+03   -0.25786E-05   -0.31585E-06 13768   0.179E-02    0.688E-03
DAV:  14    -0.898422358934E+03    0.43810E-06   -0.12035E-06 13352   0.668E-03
   1 F= -.89842236E+03 E0= -.89839366E+03  d E =-.573883E-01
```

```
  FREE ENERGIE OF THE ION-ELECTRON SYSTEM (eV)
  ---------------------------------------------------
  free  energy   TOTEN  =      -898.42235893 eV

  energy  without entropy=     -898.36497063  energy(sigma->0) =     -898.39366478
 POSITION                                       TOTAL-FORCE (eV/Angst)
 -----------------------------------------------------------------------------------
      7.60116      7.60116     -1.33882         0.112987      0.025510      0.097232
     10.64162      7.60116     -1.33882        -0.001948     -0.000714      0.000617
      7.60116      1.52023     -6.69412        -0.004695     -0.000805      0.001988
     10.64162      1.52023     -6.69412         0.041332      0.025969      0.018507
      7.60116     -1.52023     -1.33882         0.000753      0.001947     -0.000978
      4.56070      4.56070      4.01647        -0.001052     -0.001713     -0.001810
      1.52023     -1.52023     -1.33882         0.001844      0.001171     -0.000870
      4.56070     -1.52023     -1.33882        -0.001062      0.001093     -0.000640
      7.60116      1.52023     -1.33882        -0.000816      0.000405     -0.000053
     10.64162      1.52023     -1.33882         0.000694      0.000784      0.000967
      1.52023      1.52023     -1.33882        -0.000787      0.000825      0.000205
      4.56070      1.52023     -1.33882        -0.000085      0.000394      0.000388
      7.60116      4.56070     -1.33882        -0.000889      0.000382     -0.000470
     10.64162      4.56070     -1.33882         0.002124      0.001602     -0.000946
      7.60116     -1.52023     -6.69412        -0.001360     -0.001208      0.000113
      4.56070      4.56070     -1.33882         0.000494      0.001269     -0.000015
      1.52023      1.52023      1.33882         0.042271      0.027725      0.015616
      4.56070      1.52023      1.33882        -0.003167      0.000641      0.001090
      7.60116      1.52023      1.33882        -0.002187      0.000604     -0.000166
      4.56070     -4.56070     -4.01647         0.103565      0.028218      0.087452
      7.60116     -1.52023     -4.01647         0.000294      0.001825     -0.001335
      4.56070      4.56070      1.33882         0.000208     -0.000693     -0.001202
      7.60116      4.56070      1.33882         0.001950      0.002045     -0.002147
      4.56070     -1.52023     -4.01647         0.000633      0.001115     -0.001658
      7.60116      1.52023     -4.01647        -0.000279      0.000268     -0.000503
     10.64162      1.52023     -4.01647         0.000745      0.000696     -0.000704
      7.60116      7.60116      1.33882         0.000550      0.000800      0.000225
      4.56070      1.52023     -4.01647         0.000646      0.000290     -0.000961
      7.60116      4.56070     -4.01647        -0.001306      0.001798     -0.000895
     10.64162      4.56070     -4.01647         0.003446      0.001861     -0.001093
     13.68209      4.56070     -4.01647        -0.001315     -0.000978     -0.002173
      4.56070      4.56070     -4.01647         0.002141      0.002388     -0.001309
     12.17386      1.53224     -8.02237        -0.354043     -0.107281     -0.252205
      9.12139      7.60116     -2.67765         0.040270     -0.001664     -0.007557
     12.16186      7.60116     -2.67765         0.003184     -0.000793      0.000854
      9.12139      1.52023     -8.03294         0.039902     -0.001387     -0.008169
      6.08093     -1.52023     -2.67765        -0.000288      0.004842     -0.000150
      9.12139     -1.52023     -2.67765         0.002006      0.003029      0.000136
      6.08093      4.56070      2.67765        -0.000497      0.001363      0.000683
      3.04046     -1.52023     -2.67765         0.000101      0.001098      0.000152
      6.08093      1.52023     -2.67765         0.000419     -0.000881     -0.000061
      9.12139      1.52023     -2.67765         0.000543     -0.002545      0.000409
     12.16186      1.52023     -2.67765        -0.000896     -0.000147      0.001272
      3.04046      1.52023     -2.67765         0.000464     -0.002534      0.000333
      6.08093      4.56070     -2.67765        -0.000154      0.004322      0.000001
      9.12139      4.56070     -2.67765         0.000137      0.001148      0.000509
     12.16186      4.56070     -2.67765        -0.000594      0.001463      0.000795
      9.12139     -1.52023     -8.03294         0.001970      0.002955      0.000475
      1.52023      0.00000      0.00000        -0.008440     -0.005977      0.006480
      4.56070      0.00000     -0.00000        -0.001668     -0.001576      0.000099
      7.60116      0.00000      0.00000         0.001428      0.001973      0.000659
     10.64162      0.00000     -0.00000         0.001608      0.004425      0.011953
      7.60116     -3.04046     -5.35529        -0.000010     -0.001181      0.002418
      4.56070      3.04046      0.00000        -0.000717      0.001140     -0.000586
      7.60116      3.04046     -0.00000         0.000514     -0.002423      0.000046
     10.64162      3.04046      0.00000        -0.006698     -0.011285      0.007986
      7.60116      0.00000     -5.35529         0.000918      0.001257     -0.000646
     10.64162      0.00000     -5.35529        -0.001997     -0.000729      0.002376
      7.60116      6.08093      0.00000        -0.005059     -0.010946      0.007984
     10.64162      6.08093      0.00000        -0.001066     -0.002290      0.000023
      7.60116      3.04046     -5.35529        -0.000063     -0.001446      0.000022
     10.64162      3.04046     -5.35529        -0.010373     -0.005772      0.006439
     13.68209      3.04046     -5.35529         0.003540      0.004198      0.012125
     10.64162      9.12139      0.00000        -0.000172      0.002124      0.000669
 -----------------------------------------------------------------------------------
    total drift:                               -0.001580     -0.000090     -0.000130
```

## Frequencies at the wave vectors that the supercell holds, in THz

(0.000, 0.500, 0.000): 1.99 4.31 4.45 4.73 5.57 8.55 13.89 15.05 15.93 16.53 17.59 18.73

(0.000, −0.250, −0.500): 2.82 3.30 3.86 4.13 6.08 6.86 14.23 15.55 15.75 16.79 17.77 18.97

(0.250, −0.250, 0.000): 3.11 3.33 4.34 5.40 6.72 7.14 14.64 14.65 16.40 16.85 17.13 18.79

(0.500, 0.500, 0.000): 3.79 5.51 6.35 6.35 7.65 9.30 14.56 14.80 14.80 16.29 16.29 19.41

(−0.500, 0.250, −0.500): 3.99 4.55 5.22 6.04 6.29 8.59 13.70 15.18 15.56 16.86 17.52 18.18
